# Excerpts of the magnetic runs: TaTi4NbVPS16Cl4 (part 2 of 4)

These runs are our DFT code's, and start from VASP's structure. Unless another functional is named they are based on r²SCAN, with a Hubbard U where the polymorph has one.

The nominal charges in TaTi4NbVPS16Cl4 are Ta +5, Ti +4, Nb +5, V +5, P +5, S -2 and Cl -1.

Our DFT code, HSE06, polymorph S42, a rival (uuuuuuuuudddddddud in 110/020/001), run in supercell 110/020/001
Crystal: 112 atoms, lattice volume = 2375.432 Å³
Magnetization: 6.0000 μB (435.0000 up, 429.0000 down)
Absolute magnetization: 30.0367 μB (∫|ρ↑−ρ↓|, with the PAW one-centre terms)
E sigma→0 (E₀):  -187765.487541 eV


No Monte Carlo for polymorph S42, as the fit doesn't determine the couplings: it misses an order that is left out by over two fifths of the rms energy
range of the orders' energies, a spin, over k_B (K): 71.8

The lowest order after its own relaxation in r²SCAN+U+D4, polymorph S42. A supercell has its own k-mesh, so this energy doesn't compare with the primitive cell's
state         atoms  volume (Å³ an atom)  space group  E (eV)         gap (eV)  moments (μB)
lowest order  112    21.16                P1           -188199.60576  0.715     P +0.00,+0.19,-0.00,-0.19 S |m| 0.00 to 0.10 Ti |m| 0.05 to 1.00 V +2.50,-2.53,-2.50,+2.53



Our DFT code, the lowest of the runs with spin–orbit coupling, polymorph S42. Fully relativistic potentials give this energy a zero of its own.
  R²SCAN+U gives a shell that isn't half full too little orbital moment, in an f shell by several times, so its orbital and total
  moments here are unreliable
Magnetization: |M| = 0.0000 μB,  M = (+0.0000, -0.0000, -0.0000) μB
E sigma→0 (E₀):  -188028.995265 eV
--- Hubbard shell moments (per corrected site; Tr N in electrons; μ in μ_B) ---
  shell 0 (Ti): Tr N=2.5195  μ_S=(+0.0000, +1.1631, +0.0001)  μ_L=(-0.0000, -0.0150, -0.0032)  μ=(+0.0000, +1.1481, -0.0031)
  shell 1 (Ti): Tr N=2.5045  μ_S=(-0.0001, +0.0572, -0.0001)  μ_L=(+0.0001, -0.0009, +0.0001)  μ=(+0.0001, +0.0563, -0.0000)
  shell 2 (Ti): Tr N=2.3301  μ_S=(+0.0001, -1.0649, -0.0000)  μ_L=(-0.0018, +0.0172, +0.0004)  μ=(-0.0017, -1.0477, +0.0004)
  shell 3 (Ti): Tr N=2.3337  μ_S=(-0.0000, -1.0571, +0.0001)  μ_L=(+0.0018, +0.0170, +0.0009)  μ=(+0.0018, -1.0401, +0.0010)
  shell 4 (Ti): Tr N=2.5147  μ_S=(-0.0000, +1.2248, +0.0001)  μ_L=(-0.0000, -0.0167, -0.0025)  μ=(-0.0000, +1.2081, -0.0025)
  (the other shells' lines are left out)

Our DFT code, high-frequency dielectric response in HSE06, polymorph S42
The run gave no tensor, so it sets no share of exact exchange, and the final method is HSE06+D4.

On the structure relaxed in HSE06+D4, polymorph S42 (112 atoms, P1, 19.719 Å³ an atom). The gaps are between the points of a coarse k-mesh, and so are upper limits
method and order          E (eV)         gap (eV)  net moment (μB)  moments (μB)
HSE06+D4, lowest order    -187799.19263  0.35      0.0              Ti |m| 0.11 to 0.76 V +2.18,-2.36,-2.17,+2.36 Nb +0.21,-0.18,+0.20,-0.20 Ta +0.11,-0.11,+0.12,-0.14
HSE06+D4, parallel spins  -187799.13642  0.519     18.0             Ti |m| 0.01 to 0.84 V +2.20,+2.36,+2.21,+2.36 Nb -0.16,+0.31,-0.18,-0.26 Ta +0.12,-0.10,+0.12,-0.11
runs in which some moments turned over or changed size, to under a third, and which so ended in another state than they started in: that relaxation
the run started with parallel spins ended with some of them reversed

The lowest order's own cell after that relaxation, and its moments over 0.3 μB, polymorph S42. Some moments turned over or were lost in that relaxation, so this is no longer the lowest order
a =   6.8248  10.2913   0.1108  (Å; length 12.349)
b =  -6.7943  10.2767   0.1345  (Å; length 12.320)
c =  -0.0117   2.2964  15.7957  (Å; length 15.962)
element  fractional position   moment (μB)
Ti       0.7633 0.0008 0.3481  -0.71
Ti       0.4983 0.2706 0.3437  -0.70
Ti       0.5151 0.7554 0.8419  -0.69
Ti       0.2499 0.0201 0.8394  -0.76
V        0.6119 0.6165 0.6673  +2.18
V        0.8561 0.8644 0.1669  -2.36
Ti       0.2635 0.5013 0.3473  +0.72
Ti       0.9982 0.7703 0.3439  +0.70
Ti       0.0156 0.2558 0.8415  +0.68
Ti       0.7498 0.5200 0.8393  +0.76
V        0.1116 0.1168 0.6675  -2.18
V        0.3565 0.3648 0.1664  +2.36

Our DFT code, HSE06+D4, polymorph S42: the lowest order once more, with slower mixing and whole bands filled, since none of the final hybrid runs ended in it. It is on the structure that r²SCAN+U+D4 relaxed, at 500 eV and on a 1×1×1 k-mesh
Crystal: 112 atoms, lattice volume = 2369.969 Å³
Magnetization: 0.0000 μB (432.0000 up, 432.0000 down)
Absolute magnetization: 29.7732 μB (∫|ρ↑−ρ↓|, with the PAW one-centre terms)
E sigma→0 (E₀):  -187794.513757 eV
gap on that mesh (eV): 0.660
element  moment in r²SCAN+U (μB)  in HSE06 (μB)
Ti       +0.95                    +0.71
Ti       -0.86                    -0.80
Ti       -0.85                    -0.79
Ti       +1.00                    +0.74
Ti       -0.98                    -0.78
Ti       -0.85                    -0.79
Ti       -0.86                    -0.80
V        +2.50                    +2.39
V        -2.53                    -2.45
Ti       -0.95                    -0.71
Ti       +0.86                    +0.80
Ti       +0.85                    +0.79
Ti       -1.00                    -0.74
Ti       +0.98                    +0.78
Ti       +0.85                    +0.79
Ti       +0.86                    +0.80
V        -2.50                    -2.39
V        +2.53                    +2.45

Starting structure, polymorph S75 (state S87), as r²SCAN+rVV10 relaxed it
atoms  volume (Å³ an atom)
56     19.984

Our DFT code, linear response in r²SCAN+U, polymorph S75, in a first state, with U in = Nb 4.0 eV, Ti 4.0 eV, V 4.0 eV, cell repeated 1×1×1
Crystal: 56 atoms, lattice volume = 1119.122 Å³
Ti (atom 42 and its equivalents): n₀ = 2.6243, χ₀ = -0.4536 eV⁻¹, χ = -0.1604 eV⁻¹, U = 4.030 eV
Ti (atom 43 and its equivalents): n₀ = 2.6415, χ₀ = -0.4716 eV⁻¹, χ = -0.1617 eV⁻¹, U = 4.062 eV
Ti (atom 44 and its equivalents): n₀ = 2.3707, χ₀ = -0.3186 eV⁻¹, χ = -0.1425 eV⁻¹, U = 3.879 eV
Ti (atom 45 and its equivalents): n₀ = 2.4252, χ₀ = -0.5422 eV⁻¹, χ = -0.1583 eV⁻¹, U = 4.433 eV
Ti (atom 46 and its equivalents): n₀ = 2.6454, χ₀ = -0.4629 eV⁻¹, χ = -0.1614 eV⁻¹, U = 4.036 eV
Ti (atom 47 and its equivalents): n₀ = 2.6286, χ₀ = -0.7997 eV⁻¹, χ = -0.1726 eV⁻¹, U = 4.488 eV
Ti (atom 48 and its equivalents): n₀ = 2.4383, χ₀ = -0.5540 eV⁻¹, χ = -0.1581 eV⁻¹, U = 4.481 eV
Ti (atom 49 and its equivalents): n₀ = 2.3797, χ₀ = -0.6204 eV⁻¹, χ = -0.1637 eV⁻¹, U = 4.495 eV
V (atom 50 and its equivalents): n₀ = 3.6294, χ₀ = -0.1888 eV⁻¹, χ = -0.1018 eV⁻¹, U = 4.503 eV
V (atom 51 and its equivalents): n₀ = 3.6155, χ₀ = -0.1583 eV⁻¹, χ = -0.0944 eV⁻¹, U = 4.275 eV
Nb (atom 52 and its equivalents): n₀ = 3.7281, χ₀ = -0.7090 eV⁻¹, χ = -0.2327 eV⁻¹, U = 2.886 eV
Nb (atom 53 and its equivalents): n₀ = 3.8137, χ₀ = -0.7874 eV⁻¹, χ = -0.2362 eV⁻¹, U = 2.908 eV

Our DFT code, linear response in r²SCAN+U, polymorph S75, in the lowest state of the search below, with U in = Nb 2.9 eV, Ti 4.24 eV, V 4.39 eV, cell repeated 1×1×1
Crystal: 56 atoms, lattice volume = 1119.122 Å³
Ti (atom 42 and its equivalents): n₀ = 2.6141, χ₀ = -0.4481 eV⁻¹, χ = -0.1600 eV⁻¹, U = 4.019 eV
Ti (atom 43 and its equivalents): n₀ = 2.6369, χ₀ = -0.4639 eV⁻¹, χ = -0.1613 eV⁻¹, U = 4.044 eV
Ti (atom 44 and its equivalents): n₀ = 2.3585, χ₀ = -0.3130 eV⁻¹, χ = -0.1416 eV⁻¹, U = 3.864 eV
Ti (atom 45 and its equivalents): n₀ = 2.4193, χ₀ = -0.5055 eV⁻¹, χ = -0.1562 eV⁻¹, U = 4.385 eV
Ti (atom 46 and its equivalents): n₀ = 2.6328, χ₀ = -0.4575 eV⁻¹, χ = -0.1610 eV⁻¹, U = 4.023 eV
Ti (atom 47 and its equivalents): n₀ = 2.6420, χ₀ = -0.4632 eV⁻¹, χ = -0.1614 eV⁻¹, U = 4.034 eV
Ti (atom 48 and its equivalents): n₀ = 2.4224, χ₀ = -0.5645 eV⁻¹, χ = -0.1586 eV⁻¹, U = 4.499 eV
Ti (atom 49 and its equivalents): n₀ = 2.3687, χ₀ = -0.6111 eV⁻¹, χ = -0.1632 eV⁻¹, U = 4.492 eV
V (atom 50 and its equivalents): n₀ = 3.6178, χ₀ = -0.1757 eV⁻¹, χ = -0.0987 eV⁻¹, U = 4.423 eV
V (atom 51 and its equivalents): n₀ = 3.6035, χ₀ = -0.1480 eV⁻¹, χ = -0.0915 eV⁻¹, U = 4.172 eV
Nb (atom 52 and its equivalents): n₀ = 3.7615, χ₀ = -0.7192 eV⁻¹, χ = -0.2338 eV⁻¹, U = 2.886 eV
Nb (atom 53 and its equivalents): n₀ = 3.7522, χ₀ = -0.7316 eV⁻¹, χ = -0.2353 eV⁻¹, U = 2.882 eV

U by element, polymorph S75. The U used comes from the state before the last search, as the mean over that element's sites, and the last column is how far it moves when recalculated in that search's lowest state
element  U used (eV)  from             change (eV)
Nb       2.9          linear response  -0.02
Ti       4.24         linear response  -0.07
V        4.39         linear response  -0.09

Occupation-matrix control in r²SCAN+U, polymorph S75, Ti with 1 electrons on six of the cell's eight Ti ions, over which the whole cell's energy is shared, while the others start as they last ended: 5 of 5 starts converged (the shell has 5 high-spin fillings), and the lowest 5 are listed. Heights are counted from the state that the search began with, which lies below them all
start            above lowest (eV an ion)  gap (eV)  moments (μB)
↑ xy, ↓ none     0.0001                    0.79      S |m| 0.00 to 0.10 Ti |m| 0.06 to 0.90 V +2.44,+2.47 Nb +0.04,+0.06
↑ z2, ↓ none     0.0342                    0.53      S |m| 0.00 to 0.11 Ti |m| 0.06 to 0.90 V +2.44,+2.47 Nb +0.04,+0.69
↑ x2-y2, ↓ none  0.0750                    0.74      Ti |m| 0.16 to 0.86 V +2.45,+2.47 Nb +0.66,+0.67
↑ xz, ↓ none     0.0796                    0.87      Ti |m| 0.04 to 0.91 V +2.45,+2.47 Nb +0.69,+0.68
↑ yz, ↓ none     0.0796                    0.87      Ti |m| 0.04 to 0.91 V +2.45,+2.47 Nb +0.69,+0.68

Occupation-matrix control in r²SCAN+U, polymorph S75, Ti with 0 electrons on two of the cell's eight Ti ions, over which the whole cell's energy is shared, while the others start as they last ended: 1 of 1 starts converged (the shell has 1 high-spin filling), and the lowest 1 are listed. Heights are counted from the state that the search began with, which lies below them all
start           above lowest (eV an ion)  gap (eV)  moments (μB)
↑ none, ↓ none  0.0010                    0.99      Ti |m| 0.06 to 0.90 V +2.44,+2.47 Nb +0.04,+0.06

Occupation-matrix control in r²SCAN+U, polymorph S75, V with 0 electrons: 1 of 1 starts converged (the shell has 1 high-spin filling), and the lowest 1 are listed. Heights are counted from the state that the search began with, which lies below them all
start           above lowest (eV an ion)  gap (eV)  moments (μB)
↑ none, ↓ none  0.0037                    0.69      S |m| 0.00 to 0.11 Ti |m| 0.04 to 0.90 V +2.44,-2.47 Nb +0.04,+0.02

Occupation-matrix control in r²SCAN+U, polymorph S75, Nb with 0 electrons: 1 of 1 starts converged (the shell has 1 high-spin filling), and the lowest 1 are listed
start           above lowest (eV an ion)  gap (eV)  moments (μB)
↑ none, ↓ none  0.0000                    0.70      S |m| 0.00 to 0.11 Ti |m| 0.06 to 0.90 V +2.44,+2.47 Nb +0.04,+0.06

U-ramping in r²SCAN+U, polymorph S75
share of U  E (eV)        gap (eV)
0           -94122.44291  0.177
0.1         -94118.2822   0.27
0.2         -94114.21123  0.392
0.4         -94106.33933  0.651
0.6         -94098.84109  0.801
0.8         -94091.67643  0.69
1           -94084.78878  0.523

The routes to the ground state at that U, polymorph S75. Each is named for its start, which the run is free to leave. The fillings tried have the nominal charge's count of electrons, or one within an electron of it. Where none of them beat the state that the search began with, an element's lowest filling is that state's
route                          E (eV)        gap (eV)  moments (μB)
lowest of all                  -94084.92801  0.714     S |m| 0.00 to 0.11 Ti +0.90,+0.87,+0.84,+0.63,+0.90,+0.86,+0.53,+0.06 V +2.44,+2.47 Nb +0.04,+0.06
each element's lowest filling  -94084.9277   0.702     S |m| 0.00 to 0.11 Ti +0.90,+0.87,+0.84,+0.62,+0.90,+0.86,+0.55,+0.06 V +2.44,+2.47 Nb +0.04,+0.06
Our code's search              -94084.92801  0.714     S |m| 0.00 to 0.11 Ti +0.90,+0.87,+0.84,+0.63,+0.90,+0.86,+0.53,+0.06 V +2.44,+2.47 Nb +0.04,+0.06
U-ramping                      -94084.78878  0.523     S |m| 0.00 to 0.11 Ti -0.89,+0.86,+0.84,+0.58,+0.90,-0.12,+0.59,+0.05 V +2.44,+2.46 Nb -0.01,-0.65

Unlike fillings after relaxation of the cell and atoms in r²SCAN+U+D4, polymorph S75. The spin orders are calculated on filling 2
state      atoms  volume (Å³ an atom)  space group  E (eV)        gap (eV)  moments (μB)
filling 1  56     21.337               P1           -94093.12698  1.206     Ti +1.01,+0.96,+0.87,+0.85,+0.97,+0.96,+0.06,+0.04 V +2.56,+2.55 Nb +0.02,+0.03
filling 2  56     21.322               P1           -94092.68862  0.865     Ti +1.00,+0.98,+0.87,+0.85,+0.97,+0.67,+0.06,+0.04 V +2.56,+2.55 Nb +0.02,+0.59

The same in HSE06+D4, polymorph S75
state      E (eV)        gap (eV)  moments (μB)
filling 1  -93897.93391  0.98      Ti +0.83,+0.81,+0.83,+0.76,+0.79,+0.78,+0.11,+0.04 V +2.49,+2.50 Nb +0.05,+0.07
filling 2  -93898.06448  0.914     Ti +0.83,+0.83,+0.83,+0.76,+0.78,+0.37,+0.12,+0.04 V +2.49,+2.50 Nb +0.05,+0.41

The primitive cell to which the supercells and wavevectors below refer, and its spins, polymorph S75
a =  10.3760  -0.0152  -0.0167  (Å; length 10.376)
b =   3.9021  10.7745  -0.1369  (Å; length 11.460)
c =   3.9407   1.6357  10.6486  (Å; length 11.472)
element  fractional position   moment (μB)
Ti       0.3758 0.1936 0.7007  +1.00
Ti       0.6351 0.4245 0.6763  +0.97
Ti       0.1148 0.5239 0.7744  +0.88
Ti       0.1106 0.2701 0.0391  +0.85
Ti       0.3509 0.6993 0.2031  +0.97
Ti       0.6317 0.9280 0.1707  +0.68
V        0.8897 0.3351 0.3444  +2.56
V        0.8854 0.8395 0.8436  +2.55
Nb       0.6256 0.1656 0.9347  +0.59


The order that is called the lowest from here on, polymorph S75
udduduuuu in 100/010/001

Heisenberg fit, E = −Σ J s·s′ over pairs of unit spins within 7.0 Å, polymorph S75: 30 orders, rms energy 29.119 meV, rms miss of an order that is left out 19.328 meV
pair   distance (Å)  pairs a cell  J (meV)         error (meV)
Nb–Ti  3.35–3.35     1             not determined
Nb–Ti  3.66–3.66     1             not determined
Nb–Ti  4.22–4.22     1             not determined
Nb–Ti  4.84–4.84     1             not determined
Nb–Ti  6.05–6.09     2             not determined
Nb–Ti  6.53–6.53     1             not determined
Nb–Ti  6.80–6.80     1             not determined
Nb–V   3.93–3.93     1             not determined
Nb–V   6.46–6.46     1             not determined
Ti–Ti  3.67–3.67     1             -0.263          2.362
Ti–Ti  3.92–4.01     2             -3.026          1.648
Ti–Ti  4.28–4.41     2             not determined
Ti–Ti  4.90–4.90     1             not determined
Ti–Ti  5.94–6.13     3             not determined
Ti–Ti  6.23–6.25     2             not determined
Ti–Ti  6.47–6.47     1             not determined
Ti–Ti  6.67–6.78     4             not determined
Ti–Ti  6.90–6.90     1             not determined
Ti–V   3.56–3.69     2             -0.282          1.639
Ti–V   3.91–3.96     2             1.027           1.867
Ti–V   5.94–6.13     3             not determined
Ti–V   6.20–6.39     4             not determined
Ti–V   6.49–6.49     1             not determined
Ti–V   6.92–6.94     2             not determined

Our DFT code, HSE06, polymorph S75, the lowest order, run in supercell 100/010/001
Crystal: 56 atoms, lattice volume = 1194.048 Å³
Magnetization: 6.0000 μB (219.0000 up, 213.0000 down)
Absolute magnetization: 13.7024 μB (∫|ρ↑−ρ↓|, with the PAW one-centre terms)
E sigma→0 (E₀):  -93884.246219 eV

Our DFT code, HSE06, polymorph S75, a rival (uuduududd in 100/010/001), run in supercell 100/010/001
Crystal: 56 atoms, lattice volume = 1194.048 Å³
Magnetization: 2.0000 μB (217.0000 up, 215.0000 down)
Absolute magnetization: 13.7849 μB (∫|ρ↑−ρ↓|, with the PAW one-centre terms)
E sigma→0 (E₀):  -93884.227415 eV

That rival above the lowest order, polymorph S75. It is the closest among the orders that fit one supercell with the lowest, kept their moments before the hybrid and differ from it in the fitted pairs' alignments. The hybrid's difference is rounded to a hundredth of a meV
functional  meV a primitive cell
r²SCAN+U    5.562
HSE06       18.800

No Monte Carlo for polymorph S75, as the fit doesn't determine the couplings: it misses an order that is left out by over two fifths of the rms energy
range of the orders' energies, a spin, over k_B (K): 95.4

The lowest order after its own relaxation in r²SCAN+U+D4, polymorph S75
state         atoms  volume (Å³ an atom)  space group  E (eV)        gap (eV)  moments (μB)
lowest order  56     21.308               P1           -94092.82527  1.274     Ti +1.01,-0.96,-0.86,+0.84,-0.98,+0.23,+0.05,-0.01 V +2.56,+2.55 Nb +0.00,+0.74


Our DFT code, the lowest of the runs with spin–orbit coupling, polymorph S75. Fully relativistic potentials give this energy a zero of its own.
  R²SCAN+U gives a shell that isn't half full too little orbital moment, in an f shell by several times, so its orbital and total
  moments here are unreliable
Magnetization: |M| = 7.9973 μB,  M = (+0.0836, -5.0531, +6.1981) μB
E sigma→0 (E₀):  -94007.558357 eV
--- Hubbard shell moments (per corrected site; Tr N in electrons; μ in μ_B) ---
  shell 0 (Ti): Tr N=2.5201  μ_S=(+0.0130, -0.7753, +0.9517)  μ_L=(-0.0005, +0.0120, -0.0147)  μ=(+0.0124, -0.7633, +0.9370)
  shell 1 (Ti): Tr N=2.5206  μ_S=(-0.0124, +0.7462, -0.9155)  μ_L=(+0.0003, -0.0112, +0.0103)  μ=(-0.0122, +0.7350, -0.9052)
  shell 2 (Ti): Tr N=2.2982  μ_S=(+0.0113, -0.6766, +0.8302)  μ_L=(+0.0016, +0.0145, -0.0155)  μ=(+0.0129, -0.6621, +0.8147)
  shell 3 (Ti): Tr N=2.3292  μ_S=(+0.0111, -0.6619, +0.8119)  μ_L=(-0.0036, +0.0162, -0.0136)  μ=(+0.0075, -0.6457, +0.7983)
  shell 4 (Ti): Tr N=2.5395  μ_S=(-0.0125, +0.7533, -0.9242)  μ_L=(+0.0001, -0.0110, +0.0127)  μ=(-0.0124, +0.7423, -0.9115)
  (the other shells' lines are left out)

Our DFT code, high-frequency dielectric response in HSE06, polymorph S75
The run gave no tensor, so it sets no share of exact exchange, and the final method is HSE06+D4.


The lowest order's own cell after that relaxation, and its moments over 0.3 μB, polymorph S75. Some moments turned over or were lost in that relaxation, so this is no longer the lowest order
a =  10.2478   0.1002   0.0750  (Å; length 10.249)
b =   3.9727  10.5840   0.1049  (Å; length 11.305)
c =   4.0043   1.8455  10.4139  (Å; length 11.309)
element  fractional position   moment (μB)
Ti       0.3714 0.2042 0.7008  +0.32
Ti       0.6316 0.4213 0.6725  -0.42
Ti       0.1111 0.5270 0.7769  -0.77
Ti       0.1095 0.2630 0.0539  +0.44
Ti       0.3645 0.7005 0.2088  -0.47
Ti       0.1087 0.0357 0.2719  +0.44
V        0.8888 0.3324 0.3380  +2.35
V        0.8829 0.8370 0.8421  +2.40
Nb       0.6275 0.1681 0.9265  +0.34

Our DFT code, HSE06+D4, polymorph S75: the lowest order once more, with slower mixing and whole bands filled, since none of the final hybrid runs ended in it. It is on the structure that r²SCAN+U+D4 relaxed, at 500 eV and on a 2×1×1 k-mesh
Crystal: 56 atoms, lattice volume = 1193.246 Å³
Magnetization: 6.0000 μB (219.0000 up, 213.0000 down)
Absolute magnetization: 13.4174 μB (∫|ρ↑−ρ↓|, with the PAW one-centre terms)
E sigma→0 (E₀):  -93898.202730 eV
gap on that mesh (eV): 1.093
element  moment in r²SCAN+U (μB)  in HSE06 (μB)
Ti       +1.01                    +0.79
Ti       -0.96                    -0.74
Ti       -0.86                    -0.80
Ti       +0.84                    +0.75
Ti       -0.98                    -0.74
V        +2.56                    +2.49
V        +2.55                    +2.50
Nb       +0.74                    +0.55

Starting structure, polymorph S78, as r²SCAN+rVV10 relaxed it
atoms  volume (Å³ an atom)
56     19.904

Our DFT code, linear response in r²SCAN+U, polymorph S78, in a first state, with U in = Ti 4.0 eV, V 4.0 eV, cell repeated 1×1×1
Crystal: 56 atoms, lattice volume = 1114.648 Å³
Ti (atom 42 and its equivalents): n₀ = 2.6285, χ₀ = -0.4496 eV⁻¹, χ = -0.1592 eV⁻¹, U = 4.058 eV
Ti (atom 43 and its equivalents): n₀ = 2.5602, χ₀ = -0.7194 eV⁻¹, χ = -0.1679 eV⁻¹, U = 4.566 eV
Ti (atom 44 and its equivalents): n₀ = 2.4412, χ₀ = -0.3505 eV⁻¹, χ = -0.1476 eV⁻¹, U = 3.912 eV
Ti (atom 45 and its equivalents): n₀ = 2.4724, χ₀ = -0.3470 eV⁻¹, χ = -0.1494 eV⁻¹, U = 3.803 eV
Ti (atom 46 and its equivalents): n₀ = 2.5749, χ₀ = -0.7309 eV⁻¹, χ = -0.1712 eV⁻¹, U = 4.474 eV
Ti (atom 47 and its equivalents): n₀ = 2.5877, χ₀ = -0.7437 eV⁻¹, χ = -0.1721 eV⁻¹, U = 4.465 eV
Ti (atom 48 and its equivalents): n₀ = 2.4562, χ₀ = -0.3372 eV⁻¹, χ = -0.1463 eV⁻¹, U = 3.869 eV
Ti (atom 49 and its equivalents): n₀ = 2.4431, χ₀ = -0.3324 eV⁻¹, χ = -0.1455 eV⁻¹, U = 3.860 eV
V (atom 50 and its equivalents): n₀ = 3.6035, χ₀ = -0.1492 eV⁻¹, χ = -0.0916 eV⁻¹, U = 4.216 eV
V (atom 51 and its equivalents): n₀ = 3.6329, χ₀ = -0.1727 eV⁻¹, χ = -0.0981 eV⁻¹, U = 4.393 eV

Our DFT code, linear response in r²SCAN+U, polymorph S78, in the lowest state of the search below, with U in = Ti 4.13 eV, V 4.3 eV, cell repeated 1×1×1
Crystal: 56 atoms, lattice volume = 1114.648 Å³
Ti (atom 42 and its equivalents): n₀ = 2.6258, χ₀ = -0.4462 eV⁻¹, χ = -0.1590 eV⁻¹, U = 4.050 eV
Ti (atom 43 and its equivalents): n₀ = 2.6526, χ₀ = -0.4551 eV⁻¹, χ = -0.1605 eV⁻¹, U = 4.032 eV
Ti (atom 44 and its equivalents): n₀ = 2.4119, χ₀ = -0.5595 eV⁻¹, χ = -0.1591 eV⁻¹, U = 4.473 eV
Ti (atom 45 and its equivalents): n₀ = 2.4243, χ₀ = -0.5082 eV⁻¹, χ = -0.1566 eV⁻¹, U = 4.391 eV
Ti (atom 46 and its equivalents): n₀ = 2.6535, χ₀ = -0.4617 eV⁻¹, χ = -0.1605 eV⁻¹, U = 4.064 eV
Ti (atom 47 and its equivalents): n₀ = 2.6546, χ₀ = -0.4710 eV⁻¹, χ = -0.1615 eV⁻¹, U = 4.069 eV
Ti (atom 48 and its equivalents): n₀ = 2.3303, χ₀ = -0.5999 eV⁻¹, χ = -0.1605 eV⁻¹, U = 4.560 eV
Ti (atom 49 and its equivalents): n₀ = 2.4265, χ₀ = -0.3480 eV⁻¹, χ = -0.1463 eV⁻¹, U = 3.957 eV
V (atom 50 and its equivalents): n₀ = 3.5971, χ₀ = -0.1451 eV⁻¹, χ = -0.0906 eV⁻¹, U = 4.148 eV
V (atom 51 and its equivalents): n₀ = 3.6236, χ₀ = -0.1844 eV⁻¹, χ = -0.1007 eV⁻¹, U = 4.481 eV



Occupation-matrix control in r²SCAN+U, polymorph S78, Ti with 1 electrons on five of the cell's eight Ti ions, over which the whole cell's energy is shared, while the others start as they last ended: 5 of 5 starts converged (the shell has 5 high-spin fillings), and the lowest 5 are listed
start            above lowest (eV an ion)  gap (eV)  moments (μB)
↑ yz, ↓ none     0.0000                    0.00      Ti |m| 0.08 to 0.89 V +2.47,+2.45 Nb -0.19,+0.23
↑ xy, ↓ none     0.0015                    0.00      Ti |m| 0.07 to 0.89 V +2.47,+2.45 Nb -0.18,+0.23
↑ xz, ↓ none     0.0028                    0.00      Ti |m| 0.07 to 0.89 V +2.47,+2.45 Nb -0.18,+0.22
↑ z2, ↓ none     0.0042                    0.00      Ti |m| 0.08 to 0.89 V +2.47,+2.45 Nb -0.18,+0.23
↑ x2-y2, ↓ none  0.0042                    0.00      Ti |m| 0.08 to 0.89 V +2.47,+2.45 Nb -0.17,+0.23

Occupation-matrix control in r²SCAN+U, polymorph S78, Ti with 0 electrons on three of the cell's eight Ti ions, over which the whole cell's energy is shared, while the others start as they last ended: 1 of 1 starts converged (the shell has 1 high-spin filling), and the lowest 1 are listed
start           above lowest (eV an ion)  gap (eV)  moments (μB)
↑ none, ↓ none  0.0000                    0.00      Ti |m| 0.07 to 0.89 V +2.47,+2.45 Nb -0.20,+0.23

Occupation-matrix control in r²SCAN+U, polymorph S78, V with 0 electrons: 1 of 1 starts converged (the shell has 1 high-spin filling), and the lowest 1 are listed. Heights are counted from the state that the search began with, which lies below them all
start           above lowest (eV an ion)  gap (eV)  moments (μB)
↑ none, ↓ none  0.6657                    0.00      Ti |m| 0.21 to 0.90 V +2.47,+0.01 Nb -0.21,-0.18

U-ramping in r²SCAN+U, polymorph S78
share of U  E (eV)        gap (eV)
0           -94122.7351   0.0
0.1         -94119.24104  0.0
0.2         -94115.79794  0.0
0.4         -94109.21098  0.0
0.6         -94102.94854  0.0
0.8         -94097.32664  0.0
1           -94091.93159  0.0

The routes to the ground state at that U, polymorph S78. Each is named for its start, which the run is free to leave. The fillings tried have the nominal charge's count of electrons, or one within an electron of it. Where none of them beat the state that the search began with, an element's lowest filling is that state's
route                          E (eV)        gap (eV)  moments (μB)
lowest of all                  -94091.99983  0.651     S |m| 0.00 to 0.12 Ti +0.90,+0.87,+0.55,+0.63,-0.87,+0.86,+0.13,+0.79 V +2.47,+2.43
each element's lowest filling  -94091.9202   0.0       Ti +0.89,+0.07,+0.80,+0.88,-0.22,+0.29,+0.81,+0.83 V +2.47,+2.45 Nb -0.19,+0.23
Our code's search              -94091.99983  0.651     S |m| 0.00 to 0.12 Ti +0.90,+0.87,+0.55,+0.63,-0.87,+0.86,+0.13,+0.79 V +2.47,+2.43
U-ramping                      -94091.93159  0.0       Ti +0.89,+0.08,+0.80,+0.88,+0.46,+0.31,+0.81,+0.83 V +2.47,+2.45 Nb +0.22,+0.24

Unlike fillings after relaxation of the cell and atoms in r²SCAN+U+D4, polymorph S78. The spin orders are calculated on filling 1
state      atoms  volume (Å³ an atom)  space group  E (eV)        gap (eV)  moments (μB)
filling 1  56     21.3                 P1           -94100.31341  0.861     Ti +1.01,+0.96,+0.07,+0.84,+0.97,+0.96,+0.05,+0.85 V +2.55,+2.55
filling 2  56     21.09                P1           -94100.2832   0.0       Ti +0.99,+0.08,+0.86,+0.86,+0.62,+0.96,+0.87,+0.87 V +2.55,+2.53 Nb +0.16,+0.03
filling 3  56     21.237               P1           -94099.49228  0.665     Ti +1.01,+0.96,+0.87,+0.87,+0.96,+0.96,+0.05,+0.85 V +2.55,+0.04

The same in HSE06+D4, polymorph S78
state      E (eV)        gap (eV)  moments (μB)
filling 1  -93898.47129  0.852     Ti +0.83,+0.81,+0.12,+0.76,+0.80,+0.78,+0.04,+0.79 V +2.50,+2.48
filling 2  -93898.46282  0.0       Ti +0.81,+0.03,+0.82,+0.82,+0.22,+0.26,+0.81,+0.82 V +2.50,+2.46 Nb +0.23,+0.20
filling 3  -93897.78323  0.584     Ti +0.83,+0.81,+0.81,+0.81,+0.79,+0.79,+0.04,+0.79 V +2.50,+0.03

The primitive cell to which the supercells and wavevectors below refer, and its spins, polymorph S78
a =   7.0916  -0.0023  -0.0088  (Å; length 7.092)
b =  -0.0030   8.9965  -0.0144  (Å; length 8.996)
c =  -0.0235  -0.0053  18.6959  (Å; length 18.696)
element  fractional position   moment (μB)
Ti       0.4976 0.5814 0.6838  +1.00
Ti       0.7473 0.9198 0.8163  +0.96
Ti       0.2413 0.8650 0.5543  +0.84
Ti       0.5002 0.0796 0.1745  +0.96
Ti       0.7477 0.4182 0.3185  +0.96
Ti       0.2494 0.3536 0.0544  +0.85
V        0.9936 0.6284 0.9419  +2.55
V        0.9943 0.1269 0.4434  +2.55
The search's lowest state had opposed moments. At least one of them, on Ti, is too small in this relaxed state to count among these spins, so every order below may lie above a state that keeps it.

Collinear spin orders in r²SCAN+U, polymorph S78: the lowest 14 of 38, each against parallel spins in its own supercell (rows of the matrix on the primitive cell)
supercell    spins             above parallel (meV a primitive cell)  gap (eV)
110/020/001  uudddduddduuuudu  -20.488                                0.97
110/020/001  uddududdduududuu  -20.424                                0.97
101/011/002  duuuuuuuuddddddd  -20.085                                0.97
110/020/001  dududuududududdu  -20.002                                0.97
101/010/002  duudduududduuddu  -19.987                                0.99
110/020/001  udddduddduuuuduu  -19.466                                0.97
110/020/001  udduudduduudduud  -15.789                                0.97
110/020/001  uuddddddddduuuud  -11.815                                0.96
110/020/001  dduudduuuudduudd  -10.227                                0.96
110/020/001  uddduuudduuudddu  -8.574                                 0.96
110/020/001  ududdduuduuuuudd  -7.753                                 0.96
101/011/002  duuuuuuuduududuu  -1.903                                 0.94
100/010/001  uddddddd          1.844                                  0.87
100/011/002  uuduuduudduddudd  1.950                                  0.88

The order that is called the lowest from here on, polymorph S78
uudddduddduuuudu in 110/020/001

Heisenberg fit, E = −Σ J s·s′ over pairs of unit spins within 7.0 Å, polymorph S78: 38 orders, rms energy 11.303 meV, rms miss of an order that is left out 9.998 meV
pair   distance (Å)  pairs a cell  J (meV)         error (meV)
Ti–Ti  3.78–3.78     1             0.140           1.235
Ti–Ti  3.96–3.96     1             -1.551          1.130
Ti–Ti  4.30–4.30     1             not determined
Ti–Ti  4.42–4.42     1             not determined
Ti–Ti  6.05–6.12     4             not determined
Ti–Ti  6.28–6.34     2             not determined
Ti–Ti  6.62–6.71     3             not determined
Ti–Ti  6.77–6.77     1             not determined
Ti–Ti  6.89–6.97     4             not determined
Ti–V   3.60–3.60     1             2.237           1.325
Ti–V   3.72–3.72     1             0.168           1.317
Ti–V   3.92–3.93     2             1.530           0.825
Ti–V   5.98–6.03     2             not determined
Ti–V   6.13–6.20     4             not determined
Ti–V   6.40–6.40     2             not determined
Ti–V   6.90–6.94     2             not determined

Our DFT code, HSE06, polymorph S78, the lowest order, run in supercell 110/020/001
Crystal: 112 atoms, lattice volume = 2385.564 Å³
Magnetization: 0.0000 μB (432.0000 up, 432.0000 down)
Absolute magnetization: 27.3643 μB (∫|ρ↑−ρ↓|, with the PAW one-centre terms)
E sigma→0 (E₀):  -187767.680318 eV

Our DFT code, HSE06, polymorph S78, a rival (uddududdduududuu in 110/020/001), run in supercell 110/020/001
Crystal: 112 atoms, lattice volume = 2385.564 Å³
Magnetization: 0.0000 μB (432.0000 up, 432.0000 down)
Absolute magnetization: 27.2766 μB (∫|ρ↑−ρ↓|, with the PAW one-centre terms)
E sigma→0 (E₀):  -187767.687552 eV


No Monte Carlo for polymorph S78, as the fit doesn't determine the couplings: it misses an order that is left out by over two fifths of the rms energy
range of the orders' energies, a spin, over k_B (K): 50.4

The lowest order after its own relaxation in r²SCAN+U+D4, polymorph S78. A supercell has its own k-mesh, so this energy doesn't compare with the primitive cell's
state         atoms  volume (Å³ an atom)  space group  E (eV)         gap (eV)  moments (μB)
lowest order  112    21.306               P1           -188200.85322  0.976     Ti |m| 0.00 to 1.02 V +2.55,-2.55,-2.55,+2.55


Our DFT code, the lowest of the runs with spin–orbit coupling, polymorph S78. Fully relativistic potentials give this energy a zero of its own.
  R²SCAN+U gives a shell that isn't half full too little orbital moment, in an f shell by several times, so its orbital and total
  moments here are unreliable
Magnetization: |M| = 0.0000 μB,  M = (+0.0000, +0.0000, -0.0000) μB
E sigma→0 (E₀):  -188030.319151 eV
--- Hubbard shell moments (per corrected site; Tr N in electrons; μ in μ_B) ---
  shell 0 (Ti): Tr N=2.5280  μ_S=(+1.2008, -0.2852, -0.0407)  μ_L=(-0.0191, +0.0021, +0.0012)  μ=(+1.1816, -0.2831, -0.0395)
  shell 1 (Ti): Tr N=2.5445  μ_S=(+1.1460, -0.2722, -0.0389)  μ_L=(-0.0157, +0.0021, +0.0019)  μ=(+1.1303, -0.2702, -0.0370)
  shell 2 (Ti): Tr N=2.3181  μ_S=(+0.0764, -0.0180, -0.0023)  μ_L=(-0.0024, +0.0002, -0.0001)  μ=(+0.0739, -0.0178, -0.0024)
  shell 3 (Ti): Tr N=2.3362  μ_S=(-1.0094, +0.2398, +0.0344)  μ_L=(+0.0207, -0.0027, -0.0048)  μ=(-0.9887, +0.2371, +0.0296)
  shell 4 (Ti): Tr N=2.5429  μ_S=(-1.1530, +0.2739, +0.0391)  μ_L=(+0.0156, -0.0026, -0.0007)  μ=(-1.1373, +0.2712, +0.0384)
  (the other shells' lines are left out)

Our DFT code, high-frequency dielectric tensor by linear response in HSE06, polymorph S78, and the hybrid's share of exact exchange
  7.843   -0.018    0.096
 -0.018    5.067   -0.431
  0.096   -0.431    5.856
3 / trace = 3 / 18.765 = 0.16
Our DFT code warned that the k-mesh looks too coarse for this response.


The lowest order's own cell after that relaxation, and its moments over 0.3 μB, polymorph S78. Some moments turned over or were lost in that relaxation, so this is no longer the lowest order
a =   6.8362   9.1143   0.0685  (Å; length 11.393)
b =  -6.8365   9.1148   0.0647  (Å; length 11.394)
c =   0.0054   0.1626  18.4807  (Å; length 18.481)
element  fractional position   moment (μB)
Ti       0.5469 0.0490 0.6849  +0.67
Ti       0.8345 0.0810 0.8139  +0.61
Ti       0.8235 0.0460 0.5550  +0.42
Ti       0.5455 0.3260 0.5534  -0.50
Ti       0.3033 0.0533 0.0540  -0.73
V        0.8102 0.8150 0.9416  +2.44
V        0.5550 0.5591 0.4422  -2.38
Nb       0.5429 0.5501 0.1837  -0.45
Nb       0.3229 0.0817 0.3131  +0.45
Ti       0.0469 0.5490 0.6849  -0.67
Ti       0.3345 0.5810 0.8139  -0.61
Ti       0.3235 0.5460 0.5550  -0.42
Ti       0.0455 0.8260 0.5534  +0.50
Ti       0.8033 0.5533 0.0540  +0.73
V        0.3102 0.3150 0.9416  -2.44
V        0.0550 0.0591 0.4422  +2.38
Nb       0.0429 0.0501 0.1837  +0.45
Nb       0.8229 0.5817 0.3131  -0.45

Our DFT code, HSE06+D4, polymorph S78: the lowest order once more, with slower mixing and whole bands filled, since none of the final hybrid runs ended in it. It is on the structure that r²SCAN+U+D4 relaxed, at 500 eV and on a 1×1×1 k-mesh
Crystal: 112 atoms, lattice volume = 2386.219 Å³
Magnetization: 0.0000 μB (432.0000 up, 432.0000 down)
Absolute magnetization: 27.3286 μB (∫|ρ↑−ρ↓|, with the PAW one-centre terms)
E sigma→0 (E₀):  -187796.502433 eV
gap on that mesh (eV): 1.357
element  moment in r²SCAN+U (μB)  in HSE06 (μB)
Ti       +1.01                    +0.80
Ti       +0.96                    +0.77
Ti       -0.84                    -0.75
Ti       -0.97                    -0.74
Ti       -0.96                    -0.72
Ti       -0.85                    -0.79
V        +2.55                    +2.50
V        -2.55                    -2.48
Ti       -1.01                    -0.80
Ti       -0.96                    -0.77
Ti       +0.84                    +0.75
Ti       +0.97                    +0.74
Ti       +0.96                    +0.72
Ti       +0.85                    +0.79
V        -2.55                    -2.50
V        +2.55                    +2.48
